# A search for the whole electrode reaction for S420: KV12Ag2Au9O36

Its self-consistent runs, the preliminary ones and those for corrections included. Energies and band edges depend on the cutoff and k-points, and different programs and functionals share no zero
| Program | Functional | Cutoff (eV) | Cell | Å³/atom | k-points | Energy (eV) | Pressure (GPa) | Largest force (eV/Å) |
| --- | --- | --- | --- | --- | --- | --- | --- | --- |
| VASP | r2scan+rvv10 (spin) | 500 | Au4O6 | 13.332 | 12 | −233.86840 |  | 0.1084 |
| VASP | r2scan+rvv10 | 600 | Au4O6 | 12.980 | 10 | −233.91433 | 0.122 | 0.0067 |
| VASP | r2scan+rvv10 | 600 | Au4O6 | 12.980 | 44 | −233.91461 | 0.139 | 0.0080 |
| VASP | r2scan+rvv10 (spin) | 500 | V4O10 | 18.057 | 10 | −154.86700 |  | 1.0012 |
| VASP | r2scan+rvv10 | 600 | V4O10 | 12.317 | 6 | −155.90969 | −0.141 | 0.0264 |
| VASP | r2scan+rvv10 | 600 | V4O10 | 12.322 | 8 | −155.91109 | 0.005 | 0.0062 |
| VASP | r2scan+rvv10 | 600 | V4O10 | 12.322 | 33 | −155.91140 | −0.001 | 0.0115 |
| VASP | r2scan+rvv10 (spin) | 500 | V6Ag2O16 | 12.396 | 8 | −278.84532 |  | 0.8063 |
| VASP | r2scan+rvv10 | 600 | V6Ag2O16 | 12.107 | 8 | −279.06996 | 0.001 | 0.0063 |
| VASP | r2scan+rvv10 | 600 | V6Ag2O16 | 12.107 | 36 | −279.07089 | −0.020 | 0.0052 |
| VASP | r2scan+rvv10 (spin) | 500 | V6Ag2O16 | 12.107 | 18 | −278.92003 |  | 0.0214 |
| VASP | r2scan+rvv10 | 500 | V6Ag2O16 | 12.107 | 18 | −278.92004 |  | 0.0209 |
| VASP | r2scan+rvv10 | 600 | V6Ag2O16 | 12.107 | 28 | −279.07045 | −0.020 | 0.0057 |
| VASP | r2scan+rvv10 (spin) | 500 | K2V6O16 | 13.277 | 9 | −264.77650 |  | 0.9135 |
| VASP | r2scan+rvv10 | 600 | K2V6O16 | 12.805 | 6 | −264.98986 | −0.009 | 0.0389 |
| VASP | r2scan+rvv10 | 600 | K2V6O16 | 12.805 | 26 | −264.98995 | −0.016 | 0.0389 |
| VASP | r2scan+rvv10 (spin) | 500 | Li16Ag10 | 16.644 | 4 | −255.78472 |  | 0.0268 |
| VASP | r2scan+rvv10 | 600 | Li16Ag10 | 16.288 | 4 | −256.07213 | 0.004 | 0.0158 |
| VASP | r2scan+rvv10 (spin) | 500 | Li16Ag10 | 16.288 | 8 | −255.66949 |  | 0.0608 |
| VASP | r2scan+rvv10 | 500 | Li16Ag10 | 16.288 | 8 | −255.66948 |  | 0.0631 |
| VASP | r2scan+rvv10 | 600 | Li16Ag10 | 16.288 | 10 | −255.95654 | 0.004 | 0.0564 |
| VASP | r2scan+rvv10 (spin) | 500 | Li3Au1 | 15.498 | 8 | −63.04954 |  | 0.0000 |
| VASP | r2scan+rvv10 | 600 | Li3Au1 | 15.122 | 10 | −63.08870 | 0.014 | 0.0000 |
| VASP | r2scan+rvv10 | 600 | Li3Au1 | 15.122 | 72 | −63.06380 | −0.080 | 0.0000 |
| VASP | r2scan+rvv10 (spin) | 500 | Li2O1 | 7.961 | 16 | −19.90133 |  | 0.0000 |
| VASP | r2scan+rvv10 | 600 | Li2O1 | 7.968 | 10 | −19.90801 | 0.002 | 0.0000 |
| VASP | r2scan+rvv10 | 600 | Li2O1 | 7.968 | 35 | −19.90823 | 0.003 | 0.0000 |
| VASP | r2scan+rvv10 (spin) | 500 | K1 | 78.046 | 8 | −8.09404 |  | 0.0000 |
| VASP | r2scan+rvv10 (spin) | 600 | K1 | 74.978 | 16 | −8.14688 | 0.006 | 0.0000 |
| VASP | r2scan+rvv10 (spin) | 600 | K1 | 75.105 | 16 | −8.14689 | 0.002 | 0.0000 |
| VASP | r2scan+rvv10 | 600 | K1 | 74.978 | 56 | −8.15328 | −0.002 | 0.0000 |
| VASP | r2scan+rvv10 (spin) | 500 | V1 | 13.264 | 20 | −15.78391 |  | 0.0000 |
| VASP | r2scan+rvv10 (spin) | 600 | V1 | 13.171 | 56 | −15.80144 | 0.164 | 0.0000 |
| VASP | r2scan+rvv10 (spin) | 600 | V1 | 13.171 | 56 | −15.80144 | 0.166 | 0.0000 |
| VASP | r2scan+rvv10 (spin) | 500 | V1 | 13.171 | 120 | −15.79178 |  | 0.0000 |
| VASP | r2scan+rvv10 | 500 | V1 | 13.171 | 120 | −15.79178 |  | 0.0000 |
| VASP | r2scan+rvv10 (spin) | 500 | V2 | 13.171 | 70 | −31.56996 |  | 0.0000 |
| VASP | r2scan+rvv10 | 500 | V1 | 13.171 | 125 | −15.78617 |  | 0.0000 |
| VASP | r2scan+rvv10 (spin) | 500 | V2 | 13.171 | 333 | −31.57488 |  | 0.0000 |
| VASP | r2scan+rvv10 | 500 | V1 | 13.171 | 145 | −15.78752 |  | 0.0000 |
| VASP | r2scan+rvv10 | 600 | V1 | 13.171 | 286 | −15.80211 | −0.008 | 0.0000 |
| VASP | r2scan+rvv10 (spin) | 500 | Li5Au2 | 15.244 | 18 | −121.87519 |  | 0.0355 |
| VASP | r2scan+rvv10 | 600 | Li5Au2 | 15.053 | 23 | −121.94699 | −0.044 | 0.0092 |
| VASP | r2scan+rvv10 | 600 | Li5Au2 | 15.053 | 134 | −121.90435 | −0.083 | 0.0269 |
| VASP | r2scan+rvv10 (spin) | 500 | Li6Au2Ag2 | 15.642 | 12 | −163.82124 |  | 0.0757 |
| VASP | r2scan+rvv10 | 600 | Li6Au2Ag2 | 15.376 | 18 | −163.88791 | −0.025 | 0.0133 |
| VASP | r2scan+rvv10 (spin) | 500 | Li6Au2Ag2 | 15.376 | 50 | −163.78410 |  | 0.0553 |
| VASP | r2scan+rvv10 | 500 | Li6Au2Ag2 | 15.376 | 50 | −163.78410 |  | 0.0639 |
| VASP | r2scan+rvv10 | 600 | Li6Au2Ag2 | 15.376 | 94 | −163.86998 | 0.068 | 0.0461 |

Further known sources of error: forms, sites, paths or phases that the search missed.
